# Local structure and the atoms' vibrations: KAsPo3, polymorph S55

The nominal charges in KAsPo3 are K +1, As +5 and Po -2.

Local structure and the atoms' vibrations of polymorph S55: near contacts, from PET-MAD's harmonic phonons
| Pair | Contacts in the primitive cell | Mean length (Å) | Static variance (Å²) | Thermal σ² at 20 K (Å²) | At 300 K | Range of lengths (Å) | Range of σ² at 300 K |
| --- | --- | --- | --- | --- | --- | --- | --- |
| K–As from 3.49 Å | 4 | 3.511 | 0.0003 | 0.0070 | 0.0378 | 3.494 to 3.530 | 0.0345 to 0.0417 |
| K–As from 4.20 Å | 4 | 4.203 | 0.0000 | 0.0075 | 0.0451 | 4.197 to 4.209 | 0.0424 to 0.0470 |
| K–Po | 28 | 3.782 | 0.0081 | 0.0065 | 0.0396 | 3.652 to 3.970 | 0.0301 to 0.0540 |
| As–As | 2 | 2.408 | 0.0000 | 0.0020 | 0.0041 | 2.408 to 2.408 | 0.0041 to 0.0041 |
| Po–As | 8 | 2.795 | 0.0002 | 0.0023 | 0.0082 | 2.776 to 2.811 | 0.0079 to 0.0085 |
| Po–Po | 20 | 3.317 | 0.0120 | 0.0029 | 0.0213 | 3.119 to 3.453 | 0.0132 to 0.0305 |

The atoms' vibrations in S55, where β is the reduced partition function ratio for a nominal isotope one unit heavier than the element's mean mass
| Element | Kinetic energy at 300 K (meV) | Mean force constant (N/m) | 1000 ln β per mass unit at 300 K | At 600 K |
| --- | --- | --- | --- | --- |
| K | 39.36 | 18 | 0.56 | 0.14 |
| As | 40.33 | 94 | 0.79 | 0.20 |
| Po | 39.04 | 44 | not calculated | not calculated |

Limits and warnings
The motion is harmonic, so the peaks are symmetric. These values have no error bar of their own. In a shaken cell the potential's harmonic forces are 0.90 times r²SCAN+rVV10's, and σ² goes as the inverse square root of that ratio when cold and as its inverse when hot.
For these phonons DFT's structure of S55 was relaxed afresh in PET-MAD, which changed it by 11.5% in volume and up to 1.04 Å in an atom's place. The phonons are those of the result, which can differ from the search's structure too.
With the force constants interpolated between the supercell's own wave vectors, S55 has imaginary modes down to 0.54i THz, which are left out of any sum that meets them. At q = (0, 0, 1/2) in the conventional cell's reciprocal axes, interpolation gives 0.54i THz, and a supercell that holds that wave vector gives 0.23 THz. So that mode is an artefact of the interpolation. False softness tends to overstate the atoms' thermal motion, and makes other values that hang on the lowest modes less sure.
In S55 52% of the rms force at 600 K isn't harmonic, so its values at that temperature and above are rough.
No separate long-range electric term is added to the phonons, so the splitting of longitudinal from transverse optical modes is missing at Γ and rough near it.
No neutron scattering length is tabulated for Po in pymatgen, so no G(r) is given for neutrons.

Potential
The potential here is PET-MAD (pet-mad-s v1.6.0), an open one that learned r²SCAN and covers these elements. It has no spin–orbit coupling, and no bar covers that. Po is given a mass of 208.98, and the heat and damage of radioactive decay are left out.

Wall time and hardware
The phonons and the pair distributions, in PET-MAD, for S55 (20 atoms in the cell): 121 s on 60 CPU cores, of which the potential used 32.
